# Inelastic neutron scattering: Ca2Sn5I2O6, polymorph S5

The nominal charges in Ca2Sn5I2O6 are Ca +2, Sn +2, I -1 and O -2.

Inelastic neutron scattering of polymorph S5: peaks of a powder's coherent one-phonon spectrum at 20 K, from the learned potential's phonons, averaged over Q from 2 to 10 1/Å
A peak is a bin, 1.10 meV wide, that stands over three combined standard errors above the dip between it and any higher one. The search starts after the first bin that lies wholly above 0.1 THz, and at most the ten highest are listed.
| Energy (meV) | THz | S (fm² per meV and atom) | Standard error of S over ten batches of directions |
| --- | --- | --- | --- |
| 7.1 | 1.72 | 0.1552 | ±0.0028 |
| 14.8 | 3.58 | 0.0760 | ±0.0012 |
| 22.5 | 5.44 | 0.0504 | ±0.0012 |
| 31.3 | 7.56 | 0.0466 | ±0.0008 |
| 33.5 | 8.09 | 0.0469 | ±0.0014 |
| 37.9 | 9.15 | 0.0446 | ±0.0004 |
| 40.1 | 9.68 | 0.0390 | ±0.0013 |
| 45.5 | 11.01 | 0.0396 | ±0.0011 |
| 49.9 | 12.07 | 0.0429 | ±0.0010 |
| 52.1 | 12.60 | 0.0332 | ±0.0007 |

Limits and warnings
The bars cover the sampling alone. Incoherent scattering, absorption, scattering by several phonons and the modes' widths are left out, as is which Q and E an instrument can reach.
No separate long-range electric term is added to the phonons, so the splitting of longitudinal from transverse optical modes is missing at Γ and rough near it.

Wall time and hardware
The phonons, the pair distributions and the neutron spectra together, in the learned potential, for S5 (15 atoms in the cell): 18 s on one H100 and 20 CPU cores, both shared with up to five other calculations.
